# The insertion of one atom for F1-1: Ga2Ir3Pb3O12

Its self-consistent runs, the preliminary ones and those for corrections included. Energies and band edges depend on the cutoff and k-points, and different programs and functionals share no zero
| Program | Functional | Cutoff (eV) | Cell | Å³/atom | k-points | Energy (eV) | Pressure (GPa) | Largest force (eV/Å) |
| --- | --- | --- | --- | --- | --- | --- | --- | --- |
| VASP | r2scan+rvv10 | 600 | Pb3Ga2Ir3O13 | 13.329 | 19 | −446.23886 | −9.273 | 2.2893 |
| VASP | r2scan+rvv10 (spin) | 600 | Pb3Ga2Ir3O13 | 13.329 | 19 | −446.27460 | −9.196 | 2.2770 |
| VASP | r2scan+rvv10 (spin) | 600 | Pb3Ga2Ir3O13 | 12.480 | 19 | −447.34390 | 0.008 | 0.0205 |
| VASP | r2scan+rvv10 | 600 | Pb3Ga2Ir3O13 | 13.193 | 19 | −446.33166 | −9.318 | 2.7391 |
| VASP | r2scan+rvv10 (spin) | 600 | Pb3Ga2Ir3O13 | 13.193 | 19 | −446.35701 | −9.166 | 2.7131 |
| VASP | r2scan+rvv10 (spin) | 600 | Pb3Ga2Ir3O13 | 12.366 | 19 | −447.36950 | −0.109 | 0.0344 |
| VASP | r2scan+rvv10 (spin) | 600 | Pb3Ga2Ir3O13 | 12.360 | 19 | −447.37015 | 0.009 | 0.0165 |
| VASP | r2scan+rvv10 (spin) | 600 | Pb3Ga2Ir3O13 | 12.360 | 61 | −447.35131 | −0.071 | 0.1197 |
| VASP | r2scan+rvv10 (spin) | 600 | Pb3Ga2Ir3O13 | 12.360 | 61 | −447.35135 | −0.066 | 0.1199 |
| VASP | r2scan+rvv10 | 600 | Pb3Ga2Ir3O12 | 12.212 | 19 | −441.32570 | 0.048 | 0.0023 |
| VASP | r2scan+rvv10 | 600 | Pb3Ga2Ir3O12 | 12.212 | 61 | −441.29951 | 0.001 | 0.0803 |
| VASP | r2scan+rvv10 | 600 | Pb3Ga2Ir3O12 | 12.212 | 19 | −441.32530 | 0.008 | 0.0038 |
| VASP | r2scan+rvv10 | 600 | Pb3Ga2Ir3O12 | 12.212 | 61 | −441.29947 | −0.004 | 0.0785 |
| VASP | r2scan+rvv10 | 600 | Pb3Ga2Ir3O13 | 12.360 | 61 | −447.35143 | −0.064 | 0.1198 |
| VASP | r2scan+rvv10 (spin) | 500 | Ga4O6 | 10.505 | 20 | −99.73095 |  | 0.1002 |
| VASP | r2scan+rvv10 | 600 | Ga4O6 | 10.472 | 13 | −99.74657 | 0.013 | 0.0109 |
| VASP | r2scan+rvv10 | 600 | Ga4O6 | 10.472 | 58 | −99.75135 | 0.030 | 0.0109 |
| VASP | r2scan+rvv10 (spin) | 500 | Ir4Pb4O14 | 12.427 | 3 | −538.73867 |  | 0.0509 |
| VASP | r2scan+rvv10 | 600 | Ir4Pb4O14 | 12.234 | 3 | −538.78381 | −0.120 | 0.0265 |
| VASP | r2scan+rvv10 | 600 | Ir4Pb4O14 | 12.234 | 8 | −538.82442 | −0.092 | 0.0036 |
| VASP | r2scan+rvv10 | 600 | Ir4Pb4O14 | 12.234 | 8 | −538.82444 | −0.107 | 0.0037 |
| VASP | r2scan+rvv10 (spin) | 500 | Ir4O13Pb4 | 12.947 | 3 | −532.26070 |  | 0.1254 |
| VASP | r2scan+rvv10 | 600 | Ir4O13Pb4 | 12.829 | 4 | −532.34025 | 0.008 | 0.0114 |
| VASP | r2scan+rvv10 (spin) | 500 | Ir4O13Pb4 | 12.829 | 8 | −532.23381 |  | 0.2208 |
| VASP | r2scan+rvv10 | 500 | Ir4O13Pb4 | 12.829 | 8 | −532.23381 |  | 0.2186 |
| VASP | r2scan+rvv10 (spin) | 500 | Ir4O13Pb4 | 12.829 | 13 | −532.23249 |  | 0.2199 |
| VASP | r2scan+rvv10 | 600 | Ir4O13Pb4 | 12.829 | 16 | −532.28317 | −0.235 | 0.1901 |
| VASP | r2scan+rvv10 | 600 | Ir4O13Pb4 | 12.757 | 16 | −532.30745 | −0.040 | 0.0083 |
